# A shear to the peak of the stress for F1-1: K2Ti3Al4SN8

Its self-consistent runs, the preliminary ones and those for corrections included. Energies and band edges depend on the cutoff and k-points, and different programs and functionals share no zero
| Program | Functional | Cutoff (eV) | Cell | Å³/atom | k-points | Energy (eV) | Pressure (GPa) | Largest force (eV/Å) |
| --- | --- | --- | --- | --- | --- | --- | --- | --- |
| Our DFT code | r2scan+rvv10 | 500 | K4Al8Ti6N16S2 | 13.773 | 32 | −33526.10749 | 0.002 | 0.0040 |
| Our DFT code | r2scan+rvv10 | 500 | K4Al8Ti6N16S2 | 13.773 | 73 | −33526.10526 | 0.003 | 0.0133 |
| Our DFT code | r2scan+rvv10 | 500 | K4Al8Ti6N16S2 | 13.773 | 78 | −33526.10030 | 0.039 | 0.0015 |
| Our DFT code | r2scan+rvv10 | 500 | K4Al8Ti6N16S2 | 13.911 | 78 | −33526.06112 | −1.207 | 0.0022 |
| Our DFT code | r2scan+rvv10 | 500 | K4Al8Ti6N16S2 | 13.911 | 78 | −33526.06004 | −1.211 | 0.0021 |
| Our DFT code | r2scan+rvv10 | 500 | K4Al8Ti6N16S2 | 13.911 | 78 | −33526.07673 | −0.651 | 0.0008 |
| Our DFT code | r2scan+rvv10 | 500 | K4Al8Ti6N16S2 | 13.773 | 78 | −33526.09135 | 0.058 | 0.0014 |
| Our DFT code | r2scan+rvv10 | 500 | K4Al8Ti6N16S2 | 13.773 | 78 | −33526.09574 | 0.021 | 0.0017 |
| Our DFT code | r2scan+rvv10 | 500 | K4Al8Ti6N16S2 | 13.763 | 78 | −33526.09726 | 0.118 | 0.0014 |
| Our DFT code | r2scan+rvv10 | 500 | K4Al8Ti6N16S2 | 13.779 | 78 | −33526.10113 | 0.002 | 0.0021 |
| Our DFT code | r2scan+rvv10 | 500 | K4Al8Ti6N16S2 | 13.779 | 78 | −33526.10115 | 0.000 | 0.0014 |
| Our DFT code | r2scan+rvv10 | 500 | K4Al8Ti6N16S2 | 13.796 | 78 | −33526.02920 | −0.080 | 0.0012 |
| Our DFT code | r2scan+rvv10 | 500 | K4Al8Ti6N16S2 | 13.781 | 78 | −33526.05284 | 0.036 | 0.0022 |
| Our DFT code | r2scan+rvv10 | 500 | K4Al8Ti6N16S2 | 13.786 | 78 | −33526.05312 | 0.001 | 0.0016 |
| Our DFT code | r2scan+rvv10 | 500 | K4Al8Ti6N16S2 | 13.786 | 78 | −33526.05313 | 0.000 | 0.0019 |
| Our DFT code | r2scan+rvv10 | 500 | K4Al8Ti6N16S2 | 13.786 | 78 | −33526.05312 | −0.001 | 0.0018 |
| Our DFT code | r2scan+rvv10 | 500 | K4Al8Ti6N16S2 | 13.785 | 78 | −33526.08079 | −0.006 | 0.0019 |
| Our DFT code | r2scan+rvv10 | 500 | K4Al8Ti6N16S2 | 13.785 | 78 | −33526.08141 | −0.000 | 0.0007 |
| Our DFT code | r2scan+rvv10 | 500 | K4Al8Ti6N16S2 | 13.785 | 78 | −33526.08142 | 0.001 | 0.0008 |
| Our DFT code | r2scan+rvv10 | 500 | K4Al8Ti6N16S2 | 13.791 | 78 | −33526.04951 | 0.025 | 0.0005 |
| Our DFT code | r2scan+rvv10 | 500 | K4Al8Ti6N16S2 | 13.796 | 78 | −33526.04956 | −0.000 | 0.0014 |
| Our DFT code | r2scan+rvv10 | 500 | K4Al8Ti6N16S2 | 13.806 | 78 | −33526.03994 | −0.105 | 0.0009 |
| Our DFT code | r2scan+rvv10 | 500 | K4Al8Ti6N16S2 | 13.787 | 78 | −33526.05304 | 0.001 | 0.0014 |
| Our DFT code | r2scan+rvv10 | 500 | K4Al8Ti6N16S2 | 13.786 | 78 | −33526.05313 | −0.001 | 0.0016 |
